# The linear electro-optic effect: Sr2SnB12O21, polymorph F1

The nominal charges in Sr2SnB12O21 are Sr +2, Sn +2, B +3 and O -2.

The state of this polymorph that was run is F1-1.

The modes are from r²SCAN+rVV10, and the response to a field from r²SCAN, in our DFT code.

A field changes the inverse of ε∞ by r times the field, which is the linear electro-optic effect. In a field too fast for the crystal to change its shape, r has two parts. The electrons' is −4d/n⁴ along a principal axis, from the second-harmonic tensor d that was calculated with the piezoelectricity. In pm/V, with the light's pairs xx, yy, zz, yz, xz and xy as rows and the field along x, y and z as columns, it is:

```
-0.308  -0.262   0.215
-0.190   0.544  -0.232
 0.150  -0.127  -0.221
-0.296  -0.234  -0.126
 0.214  -0.297   0.147
-0.262  -0.190  -0.298
```

The ions' part comes from modes that both carry a dipole p and have a Raman tensor R. A field E moves the mode by p·E/ω², which changes ε∞ by 4πR/V times that. The dipoles and tensors are those calculated for the infrared and Raman spectra. Each mode gives the following to r₁₁, the largest entry of the whole, and to its own largest entry, in pm/V:

| cm⁻¹ | Symmetry | Size of p (e/√amu) | Size of R (Å²/√amu) | To r₁₁ | Its largest |
| --- | --- | --- | --- | --- | --- |
| 26.4 | A | 0.5707 | 0.332 | -16.5448 | 16.5448 |
| 97.5 | A | 0.2474 | 0.287 | -0.0163 | 0.4528 |
| 101.3 | A | 0.1449 | 0.137 | -0.0927 | 0.0941 |
| 112.2 | A | 0.2220 | 0.666 | -0.4052 | 0.4416 |
| 117.7 | A | 0.5150 | 0.276 | -0.1925 | 0.4477 |
| 127.4 | A | 0.0749 | 0.102 | -0.0299 | 0.0299 |
| 131.8 | A | 0.1542 | 0.157 | -0.0561 | 0.0950 |
| 149.4 | A | 0.6195 | 0.524 | -0.6589 | 0.6589 |
| 160.6 | A | 0.7364 | 0.250 | -0.0500 | 0.2966 |
| 176.9 | A | 0.0911 | 0.216 | 0.0135 | 0.0502 |
| 180.9 | A | 0.0872 | 0.063 | -0.0009 | 0.0093 |
| 219.3 | A | 0.0388 | 0.303 | -0.0173 | 0.0173 |
| 221.3 | A | 0.0362 | 0.198 | -0.0038 | 0.0069 |
| 251.0 | A | 0.0584 | 0.369 | -0.0198 | 0.0202 |
| 255.4 | A | 0.0103 | 0.077 | 0.0000 | 0.0008 |
| 262.5 | A | 0.2219 | 0.441 | -0.0043 | 0.0747 |
| 268.9 | A | 0.1889 | 0.532 | -0.0313 | 0.0650 |
| 295.7 | A | 0.0610 | 0.387 | -0.0129 | 0.0138 |
| 300.9 | A | 0.0568 | 0.234 | 0.0000 | 0.0090 |
| 301.1 | A | 0.0505 | 0.291 | -0.0007 | 0.0102 |
| 307.1 | A | 0.0479 | 0.199 | -0.0016 | 0.0085 |
| 318.3 | A | 0.1306 | 0.305 | 0.0079 | 0.0225 |
| 348.9 | A | 0.0601 | 0.241 | -0.0005 | 0.0064 |
| 351.7 | A | 0.1296 | 0.193 | -0.0001 | 0.0098 |
| 356.4 | A | 0.2118 | 0.339 | 0.0123 | 0.0217 |
| 377.3 | A | 0.0381 | 0.152 | 0.0000 | 0.0028 |
| 382.0 | A | 0.1109 | 0.209 | -0.0027 | 0.0097 |
| 405.6 | A | 0.0431 | 0.105 | 0.0000 | 0.0015 |
| 406.4 | A | 0.1438 | 0.668 | 0.0228 | 0.0290 |
| 412.8 | A | 0.0542 | 0.093 | -0.0012 | 0.0014 |
| 432.5 | A | 0.0320 | 0.144 | -0.0011 | 0.0011 |
| 437.5 | A | 0.1505 | 0.347 | 0.0016 | 0.0192 |
| 449.8 | A | 0.2503 | 0.322 | 0.0045 | 0.0202 |
| 471.3 | A | 0.0485 | 0.400 | -0.0030 | 0.0037 |
| 474.5 | A | 0.0808 | 0.340 | -0.0059 | 0.0063 |
| 479.5 | A | 0.0422 | 0.654 | 0.0051 | 0.0081 |
| 496.9 | A | 0.1031 | 0.157 | 0.0001 | 0.0037 |
| 501.6 | A | 0.1251 | 0.096 | 0.0020 | 0.0020 |
| 509.8 | A | 0.2785 | 0.132 | -0.0053 | 0.0073 |
| 519.8 | A | 0.1601 | 0.476 | -0.0161 | 0.0161 |
| 522.7 | A | 0.1043 | 0.255 | -0.0033 | 0.0043 |
| 547.0 | A | 0.3581 | 0.560 | 0.0257 | 0.0332 |
| 573.1 | A | 0.1682 | 0.253 | 0.0009 | 0.0069 |
| 580.2 | A | 0.0835 | 0.193 | 0.0000 | 0.0033 |
| 594.3 | A | 0.1943 | 0.067 | -0.0006 | 0.0018 |
| 596.3 | A | 0.1621 | 0.193 | 0.0011 | 0.0040 |
| 609.5 | A | 0.2291 | 0.208 | -0.0034 | 0.0047 |
| 614.0 | A | 0.5014 | 0.165 | 0.0036 | 0.0128 |
| 620.8 | A | 0.3069 | 0.184 | 0.0090 | 0.0090 |
| 623.8 | A | 0.8263 | 0.392 | 0.0039 | 0.0338 |
| 626.2 | A | 0.2852 | 0.490 | 0.0043 | 0.0196 |
| 632.0 | A | 0.3188 | 0.291 | -0.0004 | 0.0210 |
| 638.7 | A | 0.1502 | 0.609 | -0.0040 | 0.0146 |
| 648.6 | A | 0.7747 | 0.210 | -0.0039 | 0.0183 |
| 650.2 | A | 1.4578 | 0.205 | 0.0139 | 0.0332 |
| 655.5 | A | 0.5702 | 0.298 | -0.0006 | 0.0197 |
| 659.3 | A | 0.1666 | 0.408 | -0.0035 | 0.0070 |
| 684.0 | A | 0.2853 | 0.333 | -0.0017 | 0.0112 |
| 687.0 | A | 0.4292 | 0.356 | 0.0028 | 0.0223 |
| 699.6 | A | 0.1811 | 0.229 | -0.0010 | 0.0047 |
| 701.4 | A | 0.7079 | 0.287 | 0.0010 | 0.0288 |
| 720.9 | A | 0.1937 | 0.291 | -0.0011 | 0.0096 |
| 745.0 | A | 2.0925 | 0.377 | -0.0035 | 0.0545 |
| 761.3 | A | 0.3265 | 0.245 | -0.0070 | 0.0100 |
| 768.2 | A | 0.1544 | 0.169 | -0.0011 | 0.0016 |
| 783.7 | A | 0.3037 | 0.353 | -0.0041 | 0.0114 |
| 791.5 | A | 0.7270 | 0.221 | -0.0131 | 0.0148 |
| 797.1 | A | 0.8278 | 0.301 | 0.0127 | 0.0263 |
| 803.6 | A | 1.6577 | 0.224 | -0.0034 | 0.0233 |
| 818.2 | A | 0.6592 | 0.303 | 0.0156 | 0.0156 |
| 826.5 | A | 0.2007 | 0.288 | 0.0017 | 0.0062 |
| 834.0 | A | 0.2649 | 0.300 | -0.0035 | 0.0068 |
| 848.3 | A | 0.3174 | 0.223 | -0.0013 | 0.0057 |
| 872.3 | A | 0.3791 | 0.277 | 0.0011 | 0.0067 |
| 874.6 | A | 0.2146 | 0.434 | 0.0065 | 0.0079 |
| 881.8 | A | 0.8279 | 0.389 | 0.0058 | 0.0256 |
| 886.1 | A | 1.1430 | 0.312 | 0.0128 | 0.0225 |
| 895.2 | A | 0.4786 | 0.220 | 0.0045 | 0.0051 |
| 920.3 | A | 0.6967 | 0.400 | -0.0055 | 0.0141 |
| 929.2 | A | 0.9304 | 0.274 | -0.0019 | 0.0101 |
| 945.9 | A | 0.9703 | 0.326 | 0.0007 | 0.0168 |
| 970.4 | A | 1.3613 | 0.510 | 0.0034 | 0.0476 |
| 985.2 | A | 1.1597 | 0.458 | -0.0251 | 0.0251 |
| 1002.4 | A | 0.5774 | 0.289 | -0.0007 | 0.0116 |
| 1014.2 | A | 0.2217 | 0.563 | 0.0000 | 0.0071 |
| 1020.1 | A | 2.1957 | 0.267 | -0.0005 | 0.0503 |
| 1036.7 | A | 0.5370 | 0.464 | 0.0055 | 0.0126 |
| 1042.5 | A | 1.3038 | 0.244 | -0.0045 | 0.0139 |
| 1053.5 | A | 0.4682 | 0.455 | 0.0072 | 0.0138 |
| 1069.5 | A | 1.0937 | 0.341 | 0.0027 | 0.0222 |
| 1074.8 | A | 0.1652 | 0.372 | -0.0003 | 0.0041 |
| 1088.3 | A | 0.3235 | 0.533 | -0.0033 | 0.0121 |
| 1096.8 | A | 0.9200 | 0.640 | -0.0319 | 0.0319 |
| 1107.4 | A | 0.3281 | 0.662 | 0.0111 | 0.0111 |
| 1112.4 | A | 0.6642 | 0.557 | -0.0003 | 0.0196 |
| 1128.7 | A | 0.2993 | 0.315 | -0.0004 | 0.0048 |
| 1133.4 | A | 0.7193 | 0.305 | -0.0006 | 0.0097 |
| 1157.2 | A | 1.0591 | 0.569 | 0.0105 | 0.0163 |
| 1172.4 | A | 0.3092 | 0.655 | 0.0030 | 0.0111 |
| 1185.3 | A | 0.4272 | 0.280 | -0.0031 | 0.0031 |
| 1186.6 | A | 0.2482 | 0.359 | 0.0012 | 0.0028 |
| 1206.9 | A | 0.2812 | 0.786 | -0.0008 | 0.0093 |
| 1220.1 | A | 0.7350 | 0.516 | -0.0015 | 0.0126 |
| 1225.2 | A | 0.9593 | 0.299 | 0.0000 | 0.0151 |
| 1254.0 | A | 0.2691 | 0.596 | 0.0009 | 0.0050 |

Together with the electrons' part, the tensor at zero strain is:

```
-18.381   -8.455   15.105
  1.075    3.200   -3.273
  5.329    2.978   -7.628
 -4.612   -2.963    3.877
  1.913    0.540   -2.332
 -1.836   -1.869    1.038
```

So r₁₁ is -0.308 from the electrons plus -18.073 from the ions, or -18.381 pm/V. The estimate for d gives an error under 0.001, an error of 0.0168 Å² in each atom's Raman slopes 0.144, the tests of the frequencies 1.366 and the error of ε∞ 0.057, which is 1.375 in quadrature. A slow field also strains the crystal, which adds a part that isn't included. The light's frequency is taken as zero.

The error bars are numerical, and rounded up. They leave out the functional's own error, which is usually the larger, and all effects of temperature.
